# Charges and bonding: Si3Sn2Se9O, polymorph F1-6

Calculated with VASP (r²SCAN+rVV10, r²SCAN and HSE06).

The nominal charges in Si3Sn2Se9O are Si +4, Sn +4, Se -2 and O -2.

Charges and bonding of Si3Sn2Se9O in polymorph F1-6
Structure: F1-6 (P1), 45 atoms
Method: Bader basins of the density in r²SCAN with rVV10, by critic2

Bader charges (e) and basin volumes (Å³), as each element's mean (± is the change with lighter settings and to HSE06, and at least 0.01)
Si: +2.32 ± 0.02, nominal charge +4, volume 7.6, sites from +2.06 to +2.78
Sn: +1.26 ± 0.01, nominal charge +4, volume 20.5, sites from +1.25 to +1.27
Se: -0.87 ± 0.01, nominal charge -2, volume 36.5, sites from -1.10 to -0.62
O: -1.64 ± 0.01, nominal charge -2, volume 18.6
Nominal charges are assumed with the formula, for every polymorph alike, and need not be this structure's oxidation states

Hirshfeld charges (e), as each element's mean
Si +0.24, Sn +0.33, Se -0.12, O -0.26

Least density on the line between neighbours (e/Å³), as a mean, with their mean distance and the ELF there
Si–O: 1.01 at 1.64 Å, ELF 0.77
Si–Se: 0.64 at 2.28 Å, ELF 0.89
Sn–Se: 0.50 at 2.56 Å, ELF 0.57
Only the outer shell of Si counts in this ELF, which raises it beside that element even where a bond is ionic. A high value there doesn't show covalent bonding.

Range of the smooth density's electrostatic energy at the nuclei, among each element's sites (eV; not core levels: no exchange, correlation or one-centre terms)
Si 0.26, Sn 0.13, Se 0.33, O 0.09

Wall time and hardware
Rough PBE steps, only to start the orbitals (for the charges), in VASP at 600 eV, 45 atoms of F1-6 (P1), 6 k-points, 192 bands: 252 s on 16 CPU cores (AMD EPYC)
r²SCAN+rVV10, self-consistent (for the charges), in VASP at 600 eV, 45 atoms of F1-6 (P1), 6 k-points, 192 bands: 476 s on 16 CPU cores (AMD EPYC)
r²SCAN+rVV10, ELF of converged orbitals (for the charges), in VASP at 600 eV, 45 atoms of F1-6 (P1), 6 k-points, 192 bands: 13 s on 16 CPU cores (AMD EPYC)
Rough PBE steps, only to start the orbitals (for the charges' error bars), in VASP at 500 eV, 45 atoms of F1-6 (P1), 2 k-points, 192 bands: 67 s on 16 CPU cores (AMD EPYC)
r²SCAN, self-consistent (for the charges' error bars), in VASP at 500 eV, 45 atoms of F1-6 (P1), 2 k-points, 192 bands: 89 s on 16 CPU cores (AMD EPYC)
HSE06, self-consistent from converged r²SCAN orbitals (for the charges' error bars), in VASP at 500 eV, 45 atoms of F1-6 (P1), 2 k-points, 176 bands: 701 s on 16 CPU cores (AMD EPYC)
Bader basins in critic2, 45 atoms of F1-6 (P1), grid 72×240×270: 17.0 s with 16 CPU threads (AMD EPYC)
Hirshfeld charges in critic2, 45 atoms of F1-6 (P1), grid 72×240×270: 21.6 s with 16 CPU threads (AMD EPYC)
